# Phonons of K3CaSe2O6F in DFT: K6CaPbSe4O12F2

Calculated with VASP (r²SCAN+rVV10) and phonopy.

## The displacements

| Run | Atom | Displacement (Å) | Energy above the undisplaced cell (meV) | Restoring force over displacement (eV/Å²) | Electronic steps |
| --- | --- | --- | --- | --- | --- |
| 1 | O 1 | −0.0171 −0.0104 −0.0000 | 1.50 | 6.023 | 10 |
| 2 | O 1 | 0.0008 0.0143 0.0140 | 1.02 | 3.732 | 10 |
| 3 | O 1 | −0.0003 0.0145 −0.0138 | 6.37 | 30.941 | 9 |
| 4 | O 13 | −0.0171 −0.0104 −0.0000 | 2.64 | 13.460 | 9 |
| 5 | O 13 | 0.0008 0.0143 0.0140 | 6.64 | 29.382 | 10 |
| 6 | O 13 | −0.0003 0.0145 −0.0138 | 1.27 | 5.895 | 11 |
| 7 | O 25 | −0.0171 −0.0104 −0.0000 | 5.28 | 25.621 | 11 |
| 8 | O 25 | 0.0008 0.0143 0.0140 | 1.15 | 5.097 | 12 |
| 9 | O 25 | −0.0003 0.0145 −0.0138 | 1.23 | 4.868 | 11 |
| 10 | F 37 | −0.0171 −0.0104 −0.0000 | 1.31 | 5.404 | 11 |
| 11 | F 37 | 0.0008 0.0143 0.0140 | 0.75 | 2.608 | 12 |
| 12 | F 37 | −0.0003 0.0145 −0.0138 | 0.75 | 2.642 | 11 |
| 13 | K 43 | −0.0171 −0.0104 −0.0000 | 0.74 | 2.667 | 12 |
| 14 | K 43 | 0.0008 0.0143 0.0140 | 0.78 | 2.752 | 12 |
| 15 | K 43 | −0.0003 0.0145 −0.0138 | 0.87 | 3.215 | 10 |
| 16 | K 49 | −0.0171 −0.0104 −0.0000 | 0.68 | 2.277 | 12 |
| 17 | K 49 | 0.0008 0.0143 0.0140 | 0.75 | 2.627 | 12 |
| 18 | K 49 | −0.0003 0.0145 −0.0138 | 0.60 | 1.899 | 12 |
| 19 | Ca 61 | −0.0171 −0.0104 −0.0000 | 1.94 | 8.586 | 11 |
| 20 | Ca 61 | 0.0008 0.0143 0.0140 | 2.24 | 10.084 | 10 |
| 21 | Ca 61 | −0.0003 0.0145 −0.0138 | 2.36 | 10.692 | 11 |
| 22 | Se 67 | −0.0171 −0.0104 −0.0000 | 8.69 | 39.568 | 10 |
| 23 | Se 67 | 0.0008 0.0143 0.0140 | 7.54 | 38.810 | 9 |
| 24 | Se 67 | −0.0003 0.0145 −0.0138 | 7.17 | 34.924 | 10 |
| 25 | O 1 | 0.0171 0.0104 0.0000 | 1.38 | 6.157 | 10 |
| 26 | O 1 | −0.0008 −0.0143 −0.0140 | 0.94 | 3.825 | 12 |
| 27 | O 1 | 0.0003 −0.0145 0.0138 | 7.01 | 33.815 | 11 |
| 28 | O 13 | 0.0171 0.0104 0.0000 | 3.11 | 13.104 | 10 |
| 29 | O 13 | −0.0008 −0.0143 −0.0140 | 6.07 | 31.990 | 11 |
| 30 | O 13 | 0.0003 −0.0145 0.0138 | 1.53 | 5.853 | 11 |
| 31 | O 25 | 0.0171 0.0104 0.0000 | 4.98 | 23.451 | 12 |
| 32 | O 25 | −0.0008 −0.0143 −0.0140 | 1.32 | 5.047 | 10 |
| 33 | O 25 | 0.0003 −0.0145 0.0138 | 1.18 | 4.930 | 12 |
| 34 | K 43 | 0.0171 0.0104 0.0000 | 0.76 | 2.614 | 12 |
| 35 | K 43 | −0.0008 −0.0143 −0.0140 | 0.77 | 2.791 | 10 |
| 36 | K 43 | 0.0003 −0.0145 0.0138 | 0.85 | 3.175 | 10 |
| 37 | Se 67 | 0.0171 0.0104 0.0000 | 7.22 | 37.807 | 12 |
| 38 | Se 67 | −0.0008 −0.0143 −0.0140 | 7.76 | 35.536 | 10 |
| 39 | Se 67 | 0.0003 −0.0145 0.0138 | 7.95 | 38.490 | 10 |
| 40 | F 37 | 0.0171 0.0104 0.0000 | 1.31 | 5.405 | 11 |
| 41 | F 37 | −0.0008 −0.0143 −0.0140 | 0.75 | 2.600 | 11 |
| 42 | F 37 | 0.0003 −0.0145 0.0138 | 0.75 | 2.644 | 12 |
| 43 | K 49 | 0.0171 0.0104 0.0000 | 0.68 | 2.290 | 10 |
| 44 | K 49 | −0.0008 −0.0143 −0.0140 | 0.75 | 2.610 | 11 |
| 45 | K 49 | 0.0003 −0.0145 0.0138 | 0.60 | 1.893 | 10 |
| 46 | Ca 61 | 0.0171 0.0104 0.0000 | 1.94 | 8.585 | 9 |
| 47 | Ca 61 | −0.0008 −0.0143 −0.0140 | 2.24 | 10.084 | 11 |
| 48 | Ca 61 | 0.0003 −0.0145 0.0138 | 2.36 | 10.688 | 10 |

## The run that the report quotes

```
DAV:   4    -0.771153326497E+03    0.61277E-02   -0.14165E-02  1176   0.423E-01    0.903E-01
DAV:   5    -0.771151088607E+03    0.22379E-02   -0.16928E-02  1192   0.359E-01    0.317E-01
DAV:   6    -0.771151392254E+03   -0.30365E-03   -0.29486E-03  1104   0.182E-01    0.140E-01
DAV:   7    -0.771151332052E+03    0.60202E-04   -0.42019E-04  1152   0.987E-02    0.767E-02
DAV:   8    -0.771151339828E+03   -0.77753E-05   -0.82680E-05   928   0.341E-02    0.254E-02
DAV:   9    -0.771151341384E+03   -0.15562E-05   -0.25922E-05   976   0.208E-02    0.674E-03
DAV:  10    -0.771151339711E+03    0.16731E-05   -0.32066E-06   552   0.102E-02
   1 F= -.77115134E+03 E0= -.77115134E+03  d E =-.503167E-42
```

```
  FREE ENERGIE OF THE ION-ELECTRON SYSTEM (eV)
  ---------------------------------------------------
  free  energy   TOTEN  =      -771.15133971 eV

  energy  without entropy=     -771.15133971  energy(sigma->0) =     -771.15133971
 POSITION                                       TOTAL-FORCE (eV/Angst)
 -----------------------------------------------------------------------------------
     -4.94692      6.89322     -6.74009        -0.000439      0.004400     -0.005245
      0.15146     15.26646      1.44132         0.003138      0.002733     -0.008677
     -4.65171      3.93471      1.44370         0.001186      0.005155     -0.010419
     -0.02748      3.93612      1.44786         0.003882      0.003582     -0.005966
     -4.56224      9.59988      1.44043         0.000337     -0.001980      0.000536
      0.06199      9.60129      1.44459         0.003736      0.001708     -0.004127
     -9.04202      7.39139     -1.46271         0.005069     -0.000779      0.004247
     -4.41780      7.39280     -1.45856        -0.063337     -0.109704      0.108695
     -9.22097     -3.93895     -1.45617        -0.002251     -0.004029      0.007004
     -4.12259      4.43429      6.72523        -0.002287      0.007248      0.003290
     -9.13149      1.72622     -1.45944         0.000587     -0.007650      0.012590
     -4.50727      1.72763     -1.45529        -0.002172     -0.001620      0.006205
     -8.82060      1.38780      6.30971        -0.003113     -0.013180     -0.023244
     -4.40212     10.01289     -1.87319        -0.089237     -0.226540     -0.139454
     -9.20529     -1.31886     -1.87081        -0.008356     -0.011471     -0.021081
     -4.10691      7.05438      6.31060        -0.007870     -0.007385     -0.019889
     -9.11581      4.34631     -1.87408        -0.002392     -0.003565     -0.016705
     -4.49159      4.34772     -1.86992        -0.009716     -0.005601     -0.019980
     -4.96260      4.27313     -6.32546         0.007091      0.017281      0.028711
      0.13578     12.64637      1.85595         0.009194      0.010679      0.020094
     -4.66739      1.31462      1.85834         0.004682      0.007130      0.019346
     -0.24891      9.93971     -6.32457         0.010037      0.013591      0.021716
     -4.57792      6.97979      1.85507         0.007529      0.008509      0.018028
      0.04631      6.98120      1.85922         0.010169      0.009253      0.022723
     -7.68223      5.76601     -5.28341         0.005936      0.005598      0.007707
     -3.05801      5.76743     -5.27926        -0.003099      0.000637      0.004715
     -7.38702      2.80750      2.90038         0.002225     -0.000904      0.006051
     -2.76279      2.80892      2.90453        -0.002502      0.004719      0.000091
     -7.29754      8.47267      2.89711         0.000360      0.001959      0.003223
     -2.67332      8.47408      2.90126         0.001416      0.001580      0.005630
     -6.30671      8.51859     -2.91939        -0.524305     -0.035632     -0.007426
     -1.68249      8.52001     -2.91523         0.014133     -0.006140     -0.006388
     -6.01150      5.56008      5.26440        -0.002718     -0.002017     -0.005575
     -1.38728      5.56150      5.26856         0.008531     -0.000809     -0.005561
     -6.39619      2.85342     -2.91612         0.001684      0.000078     -0.004185
     -1.77196      2.85484     -2.91196        -0.000357     -0.002389     -0.004526
     -6.75739     11.32821     -0.01278        -0.006423     -0.000035      0.001478
     -2.13317     11.32963     -0.00862         0.005757      0.003432      0.003841
     -6.93634     -0.00212     -0.00624        -0.000035     -0.000181      0.002736
     -2.31211     -0.00071     -0.00208         0.000431     -0.000079     -0.000932
     -6.84686      5.66305     -0.00951         0.001356      0.002738     -0.003317
     -2.22264      5.66446     -0.00535        -0.002414      0.000590     -0.001068
     -6.87372      5.73218     -2.71051        -0.010715     -0.019658      0.000169
     -2.24949      5.73359     -2.70636         0.001161      0.003464     -0.002133
     -6.57850      2.77367      5.47328         0.005993      0.007819      0.002758
     -2.16002     11.39876     -2.70963        -0.011769     -0.012718      0.001922
     -6.96319      0.06701     -2.70724        -0.000699     -0.000363     -0.000740
     -1.86481      8.44025      5.47416        -0.001207     -0.000135     -0.000706
     -6.98107     -2.83470     -0.00460         0.000815     -0.001201     -0.001178
     -2.08843     14.16221     -0.01025        -0.001487     -0.001300      0.000192
     -6.89160      2.83046     -0.00787        -0.000650     -0.000359     -0.000501
     -2.26738      2.83188     -0.00371        -0.000147     -0.000199      0.000616
     -6.80213      8.49563     -0.01114        -0.002991      0.005036      0.015363
     -2.17791      8.49705     -0.00698        -0.005903      0.005518     -0.009675
     -6.90949     -0.07125      2.69477        -0.003098      0.001804     -0.011640
     -2.49100      8.55384     -5.48813        -0.003892      0.001586      0.009765
     -6.82001      5.59392      2.69150         0.000731      0.000421      0.001545
     -2.19579      5.59533      2.69566        -0.000837      0.000035      0.000496
     -7.20470      2.88726     -5.48902         0.000337     -0.000304      0.000272
     -2.10632     11.26050      2.69239        -0.000237      0.000317     -0.000891
      0.00000      0.00000      0.00000         0.000374      0.002075      0.002544
     -4.44528     11.32892     -0.01070         0.003124     -0.017708     -0.024996
      0.08947      5.66517     -0.00327        -0.000767      0.002289     -0.003494
     -4.62422     -0.00141     -0.00416         0.001282     -0.000319     -0.000940
      0.17894     11.33034     -0.00654        -0.006630     -0.004218     -0.000042
     -4.53475      5.66375     -0.00743         0.001830     -0.008891      0.010320
     -4.64990      8.53188     -2.69920         0.723578      0.394249      0.027353
     -0.00858      8.54368     -2.69503         0.009011      0.013458     -0.005734
     -4.33759      5.58375      5.48460         0.028979      0.009192      0.008841
      0.08089     14.20884     -2.69830         0.007105      0.016114      0.005559
     -4.72227      2.87709     -2.69592         0.027309      0.012045      0.003041
     -0.09805      2.87851     -2.69176         0.027615      0.017099      0.004455
     -9.15040     -2.88134      2.68345        -0.035114     -0.019373     -0.005833
     -4.73192      5.74376     -5.49946        -0.021060     -0.020564     -0.008976
     -9.06093      2.78383      2.68018        -0.031320     -0.013521     -0.006911
     -4.43670      2.78525      2.68434        -0.020244     -0.015315      0.002527
     -8.97146      8.44900      2.67691        -0.028195     -0.015862     -0.002762
     -4.34723      8.45041      2.68107        -0.027726     -0.011429     -0.005478
 -----------------------------------------------------------------------------------
    total drift:                                0.001178     -0.000032      0.000528
```

## Frequencies at the wave vectors that the supercell holds, in THz

(0.500, 0.000, 0.000): 1.68 2.03 2.19 2.49 2.53 2.79 3.12 3.21 3.39 3.61 3.67 3.91 3.94 3.98 4.18 4.30 4.58 4.63 4.79 5.18 5.23 5.43 6.71 7.89 8.15 8.67 10.24 10.74 10.79 10.93 10.94 12.94 12.94 22.34 22.34 23.79 23.98 25.43 25.63

(−0.167, 0.333, −0.333): 1.77 1.99 2.21 2.46 2.81 2.93 2.97 3.21 3.41 3.52 3.72 3.84 3.94 4.13 4.34 4.45 4.63 4.87 5.18 5.38 5.46 5.75 5.98 6.57 8.13 8.77 9.84 10.36 10.69 11.03 11.29 12.61 13.19 22.83 22.92 23.16 24.52 25.38 25.54

(−0.333, −0.333, 0.333): 1.86 2.33 2.38 2.60 2.76 2.98 3.17 3.29 3.41 3.53 3.56 3.67 3.92 4.08 4.26 4.47 4.55 4.67 4.86 5.12 5.49 5.71 6.65 7.28 8.02 8.64 9.95 10.54 10.90 11.14 11.21 12.71 13.02 22.74 23.14 23.20 24.46 25.41 25.44
